# Searches of neighbouring compositions: La2GaCu10Si5Sb6

DFT here is VASP in r²SCAN+rVV10. “The potential” is a learned interatomic potential.

La2GaCu18Si7, as DFT relaxed it:
Cm; a 11.396, b 11.371, c 8.085, α 90.0, β 134.6, γ 90.0
La 4b 0.215 0.751 0.501
Ga 2a 0.157 0.500 0.242
Si 2a 0.924 0.500 0.770
Si 2a 0.506 0.500 0.233
Si 2a 0.272 0.500 0.761
Si 4b 0.097 0.825 0.766
Si 4b 0.830 0.676 0.233
Cu 2a 0.773 0.500 0.366
Cu 4b 0.898 0.876 0.363
Cu 2a 0.214 0.500 0.997
Cu 4b 0.830 0.820 0.998
Cu 4b 0.892 0.382 0.997
Cu 4b 0.035 0.884 0.002
Cu 4b 0.097 0.318 0.997
Cu 2a 0.656 0.500 0.636
Cu 4b 0.032 0.376 0.636
Cu 2a 0.013 0.500 0.363
Cu 2a 0.715 0.500 0.002
Cu 2a 0.417 0.500 0.644
La has 24 neighbours at 3.27–3.37 Å; Ga has 11 neighbours at 2.41–3.32 Å; Si has 11 or 12 neighbours at 2.39–3.36 Å; Cu has 12 neighbours at 2.39–3.37 Å.

The relaxation of La2GaCu18Si7 on the coarser k-mesh, printed by the script:
step   energy/eV  volume/Å³  force/(eV/Å)  pressure/GPa  cycles
   1  -329.16616    379.095        0.1653         -1.74      51
   2  -329.22301    374.483        0.0148         -0.25      17
   3  -329.22489    373.693        0.0118        -0.041      36
   4  -329.25242    373.693        0.0341        -0.388      42
   5  -329.25356    372.702        0.0047           0.1      24

VASP's OSZICAR for La2GaCu18Si7, on the final 5×5×6 k-mesh:
       N       E                     dE             d eps       ncg     rms          rms(c)
DAV:   1    -0.330451280949E+03   -0.33045E+03   -0.12416E+01 29344   0.260E+01    0.144E+01
DAV:   2    -0.329628872066E+03    0.82241E+00   -0.14011E+01 24520   0.383E+01    0.896E+00
DAV:   3    -0.329254458807E+03    0.37441E+00   -0.33469E+00 25848   0.252E+01    0.386E+00
DAV:   4    -0.329242269277E+03    0.12190E-01   -0.45533E-01 26084   0.901E+00    0.246E+00
DAV:   5    -0.329260982039E+03   -0.18713E-01   -0.20571E-01 29864   0.290E+00    0.201E+00
DAV:   6    -0.329260363274E+03    0.61876E-03   -0.96555E-02 25044   0.443E+00    0.130E+00
DAV:   7    -0.329262892350E+03   -0.25291E-02   -0.43299E-02 29296   0.220E+00    0.101E+00
DAV:   8    -0.329262331873E+03    0.56048E-03   -0.20279E-02 27220   0.169E+00    0.724E-01
DAV:   9    -0.329263485841E+03   -0.11540E-02   -0.11635E-02 31328   0.907E-01    0.856E-01
DAV:  10    -0.329264205696E+03   -0.71986E-03   -0.60519E-03 31100   0.521E-01    0.134E+00
DAV:  11    -0.329263664181E+03    0.54151E-03   -0.47049E-03 29968   0.670E-01    0.127E+00
DAV:  12    -0.329263908022E+03   -0.24384E-03   -0.29163E-03 30352   0.334E-01    0.125E+00
DAV:  13    -0.329264051526E+03   -0.14350E-03   -0.14960E-03 30320   0.181E-01    0.142E+00
DAV:  14    -0.329264139638E+03   -0.88112E-04   -0.86409E-04 30336   0.165E-01    0.160E+00
DAV:  15    -0.329264125751E+03    0.13887E-04   -0.54951E-04 30320   0.155E-01    0.134E+00
DAV:  16    -0.329264079619E+03    0.46132E-04   -0.33373E-04 29968   0.125E-01    0.121E+00
DAV:  17    -0.329264065863E+03    0.13756E-04   -0.20373E-04 27596   0.730E-02    0.118E+00
DAV:  18    -0.329264044068E+03    0.21795E-04   -0.13013E-04 25984   0.680E-02    0.112E+00
DAV:  19    -0.329263992250E+03    0.51818E-04   -0.68766E-05 21452   0.417E-02    0.100E+00
DAV:  20    -0.329263820437E+03    0.17181E-03   -0.41477E-05 20056   0.453E-02    0.570E-01
DAV:  21    -0.329263740834E+03    0.79602E-04   -0.25621E-05 15232   0.319E-02    0.320E-01
DAV:  22    -0.329263721041E+03    0.19793E-04   -0.12303E-05 13304   0.304E-02    0.248E-01
DAV:  23    -0.329263657373E+03    0.63668E-04   -0.48519E-05 12696   0.388E-02    0.870E-02
DAV:  24    -0.329263658531E+03   -0.11576E-05   -0.18863E-05 11688   0.511E-02
   1 F= -.32926366E+03 E0= -.32925345E+03  d E =-.204093E-01

La2CuSb4, as DFT relaxed it:
C2/m; a 38.813, b 4.391, c 4.425, α 90.0, β 91.9, γ 90.0
La 4i 0.316 0.500 0.266
La 4i 0.050 0.500 0.213
Cu 4i 0.250 0.500 0.757
Sb 4i 0.383 0.000 0.281
Sb 4i 0.212 0.500 0.243
Sb 4i 0.029 0.000 0.699
Sb 4i 0.382 0.500 0.787
La has 15 or 16 neighbours at 3.20–4.43 Å; Cu has 10 neighbours at 2.65–3.40 Å; Sb has 7 or 8 neighbours at 2.65–3.82 Å.

The relaxation of La2CuSb4 on the coarser k-mesh, printed by the script:
step   energy/eV  volume/Å³  force/(eV/Å)  pressure/GPa  cycles
   1  -353.46549    368.511        0.1922         1.599      84
   2  -353.50935    375.927        0.1926        -0.015      18
   3  -353.53173    376.508        0.0281          0.18      75
   4  -353.53173    376.508        0.0291         0.117      59
   5  -353.51248    384.084        0.0323        -1.046      20
   6  -353.53355    377.681        0.0076         0.098      26
   7  -353.53226    379.276         0.014        -0.224      52
   8  -353.53337    378.336        0.0111        -0.116      33
   9  -353.53307    378.397        0.0116        -0.127      39
  10  -353.53347    378.055        0.0057         0.552      86
  11  -353.53334    378.346        0.0098        -0.442      32
  12  -353.51244    377.685        0.2107         0.373      39
  13  -353.53329    378.241        0.0183         0.232      26
  14  -353.53318    378.283        0.0153         0.242      54
  15  -353.53311     378.43        0.0176         -0.04      28
  16  -353.49825     378.43         0.105         0.346      71
  17  -353.46809    386.045        0.1167        -1.095      27
  18  -353.53589    378.973        0.0146        -0.162      27
  19  -353.52321     376.14        0.0897          0.48      24
  20  -353.53728    376.877        0.0175         0.324      19

VASP's OSZICAR for La2CuSb4, on the final 8×8×2 k-mesh:
DAV:  29    -0.354157322482E+03    0.38846E+00   -0.20009E-01 28692   0.366E+00    0.490E+01
DAV:  30    -0.353773892677E+03    0.38343E+00   -0.41150E-01 28728   0.456E+00    0.466E+01
DAV:  31    -0.353784014671E+03   -0.10122E-01   -0.88796E-02 28521   0.276E+00    0.473E+01
DAV:  32    -0.353789311755E+03   -0.52971E-02   -0.19331E-02 28728   0.129E+00    0.475E+01
DAV:  33    -0.353825939951E+03   -0.36628E-01   -0.66261E-03 25794   0.113E+00    0.475E+01
DAV:  34    -0.353608073387E+03    0.21787E+00   -0.34966E-01 27672   0.447E+00    0.452E+01
DAV:  35    -0.353606685361E+03    0.13880E-02   -0.11555E-01 28728   0.212E+00    0.464E+01
DAV:  36    -0.353607556611E+03   -0.87125E-03   -0.44819E-02 28548   0.173E+00    0.477E+01
DAV:  37    -0.353607407614E+03    0.14900E-03   -0.74083E-02 28692   0.193E+00    0.486E+01
DAV:  38    -0.353610688618E+03   -0.32810E-02   -0.24225E-02 28431   0.130E+00    0.495E+01
DAV:  39    -0.353612076536E+03   -0.13879E-02   -0.73823E-03 28719   0.754E-01    0.502E+01
DAV:  40    -0.353614292899E+03   -0.22164E-02   -0.57369E-03 27036   0.560E-01    0.494E+01
DAV:  41    -0.353614479960E+03   -0.18706E-03   -0.26184E-03 23868   0.374E-01    0.494E+01
DAV:  42    -0.353614662658E+03   -0.18270E-03   -0.12525E-03 23625   0.211E-01    0.493E+01
DAV:  43    -0.353610728867E+03    0.39338E-02   -0.21679E-03 27126   0.517E-01    0.503E+01
DAV:  44    -0.353604317592E+03    0.64113E-02   -0.88734E-03 26460   0.104E+00    0.511E+01
DAV:  45    -0.353598741391E+03    0.55762E-02   -0.12802E-02 27000   0.913E-01    0.524E+01
DAV:  46    -0.353600358735E+03   -0.16173E-02   -0.49372E-03 28260   0.576E-01    0.525E+01
DAV:  47    -0.353839341623E+03   -0.23898E+00   -0.11709E+00 26304   0.103E+01    0.465E+01
DAV:  48    -0.353857242161E+03   -0.17901E-01   -0.33963E-01 27810   0.441E+00    0.493E+01
DAV:  49    -0.353858003073E+03   -0.76091E-03   -0.66614E-02 28665   0.189E+00    0.497E+01
DAV:  50    -0.353859264541E+03   -0.12615E-02   -0.27377E-02 28179   0.134E+00    0.504E+01
DAV:  51    -0.353970966610E+03   -0.11170E+00   -0.13790E-01 26721   0.433E+00    0.416E+01
DAV:  52    -0.354330505765E+03   -0.35954E+00   -0.10298E+00 25488   0.174E+01    0.125E+01
DAV:  53    -0.353986325696E+03    0.34418E+00   -0.36900E-01 27045   0.891E+00    0.139E+01
DAV:  54    -0.353973610544E+03    0.12715E-01   -0.10714E-01 26856   0.379E+00    0.173E+01
DAV:  55    -0.353810322470E+03    0.16329E+00   -0.29421E-01 26325   0.673E+00    0.225E+01
DAV:  56    -0.353809007494E+03    0.13150E-02   -0.29349E-01 27990   0.499E+00    0.256E+01
DAV:  57    -0.353881282815E+03   -0.72275E-01   -0.80609E-01 27411   0.776E+00    0.258E+01
DAV:  58    -0.353906908942E+03   -0.25626E-01   -0.38087E-01 28683   0.489E+00    0.280E+01
DAV:  59    -0.353916090347E+03   -0.91814E-02   -0.11554E-01 28728   0.249E+00    0.286E+01
DAV:  60    -0.353905468635E+03    0.10622E-01   -0.88701E-02 28728   0.239E+00    0.283E+01
DAV:  61    -0.353871462939E+03    0.34006E-01   -0.12612E-01 27219   0.453E+00    0.272E+01
DAV:  62    -0.354012451182E+03   -0.14099E+00   -0.81258E-01 26502   0.105E+01    0.207E+01
DAV:  63    -0.353994131450E+03    0.18320E-01   -0.46487E-01 28485   0.573E+00    0.177E+01
DAV:  64    -0.354020214604E+03   -0.26083E-01   -0.19252E-01 28656   0.385E+00    0.165E+01
DAV:  65    -0.354028295650E+03   -0.80810E-02   -0.15505E-01 28728   0.381E+00    0.143E+01
DAV:  66    -0.354007692261E+03    0.20603E-01   -0.95612E-02 28692   0.280E+00    0.139E+01
DAV:  67    -0.353921613278E+03    0.86079E-01   -0.19816E-01 27630   0.429E+00    0.158E+01
DAV:  68    -0.353768726101E+03    0.15289E+00   -0.13280E-01 28296   0.315E+00    0.146E+01
DAV:  69    -0.353667891325E+03    0.10083E+00   -0.15930E-01 27882   0.375E+00    0.861E+00
DAV:  70    -0.353587302251E+03    0.80589E-01   -0.15786E-01 28728   0.299E+00    0.711E+00
DAV:  71    -0.353550025927E+03    0.37276E-01   -0.16272E-01 28674   0.332E+00    0.333E+00
DAV:  72    -0.353544593229E+03    0.54327E-02   -0.14105E-01 28596   0.258E+00    0.170E+00
DAV:  73    -0.353547578997E+03   -0.29858E-02   -0.73178E-02 28662   0.218E+00    0.111E+00
DAV:  74    -0.353552321893E+03   -0.47429E-02   -0.60052E-02 28710   0.157E+00    0.121E+00
DAV:  75    -0.353553712917E+03   -0.13910E-02   -0.23934E-02 28710   0.125E+00    0.130E+00
DAV:  76    -0.353553987233E+03   -0.27432E-03   -0.89226E-03 25434   0.592E-01    0.138E+00
DAV:  77    -0.353554071810E+03   -0.84578E-04   -0.39564E-03 26487   0.441E-01    0.147E+00
DAV:  78    -0.353552138503E+03    0.19333E-02   -0.24940E-03 25218   0.443E-01    0.108E+00
DAV:  79    -0.353551286778E+03    0.85172E-03   -0.25605E-03 26154   0.371E-01    0.793E-01
DAV:  80    -0.353551154683E+03    0.13210E-03   -0.60231E-04 24309   0.233E-01    0.634E-01
DAV:  81    -0.353551063106E+03    0.91577E-04   -0.26130E-04 23625   0.141E-01    0.591E-01
DAV:  82    -0.353550492188E+03    0.57092E-03   -0.22172E-03 25776   0.389E-01    0.144E-01
DAV:  83    -0.353550551717E+03   -0.59530E-04   -0.91421E-04 24030   0.264E-01    0.118E-01
DAV:  84    -0.353550568952E+03   -0.17235E-04   -0.20658E-04 22428   0.155E-01    0.112E-01
DAV:  85    -0.353550572168E+03   -0.32155E-05   -0.11544E-04 22194   0.113E-01    0.553E-02
DAV:  86    -0.353550566417E+03    0.57512E-05   -0.68628E-05 18387   0.946E-02    0.276E-02
DAV:  87    -0.353550569707E+03   -0.32898E-05   -0.31067E-05 15948   0.583E-02
   1 F= -.35355057E+03 E0= -.35353728E+03  d E =-.265810E-01

LaCu9Si3Sb, as DFT relaxed it:
C2/m; a 11.583, b 11.463, c 8.244, α 90.0, β 134.0, γ 90.0
La 4g 0.000 0.754 0.000
Si 8j 0.889 0.175 0.271
Si 4i 0.704 0.500 0.255
Cu 8j 0.329 0.381 0.518
Cu 4i 0.444 0.500 0.138
Cu 8j 0.194 0.370 0.869
Cu 8j 0.880 0.317 0.489
Cu 4i 0.772 0.500 0.844
Cu 2c 0.000 0.000 0.500
Cu 2d 0.000 0.500 0.500
Sb 4i 0.051 0.500 0.245
La has 24 neighbours at 3.19–3.55 Å; Si has 11 neighbours at 2.39–3.48 Å; Cu has 11 or 12 neighbours at 2.36–3.55 Å; Sb has 11 neighbours at 2.56–3.35 Å.

The relaxation of LaCu9Si3Sb on the coarser k-mesh, printed by the script:
step   energy/eV  volume/Å³  force/(eV/Å)  pressure/GPa  cycles
   1  -358.09912    397.129        0.2446        -1.194      72
   2    -358.129    393.875         0.009        -0.938      19
   3   -358.0954    388.589        0.1117         0.162      21
   4  -358.10614    389.286        0.0175         1.786      26
   5  -357.77392    401.314        0.9297        -2.405      22
   6  -358.11707    391.442         0.149         0.931      28
   7  -358.11865    391.593        0.1345         0.843      28
   8  -358.12593    392.401        0.0555         0.476      27
   9  -358.12912    393.453        0.0071         2.238      65
  10  -358.12893    393.453        0.0066         0.159      15
  11  -358.12909    393.922        0.0032         0.121      26
  12  -358.12686    395.192        0.0098        -0.462      27
  13  -358.12886    394.185        0.0034        -0.628      32
  14  -358.12903    393.965        0.0012         0.034      25

VASP's OSZICAR for LaCu9Si3Sb, on the final 5×5×6 k-mesh:
       N       E                     dE             d eps       ncg     rms          rms(c)
DAV:   1    -0.358866507623E+03   -0.35887E+03   -0.84231E+00 29754   0.233E+01    0.120E+01
DAV:   2    -0.358352520069E+03    0.51399E+00   -0.84954E+00 27495   0.311E+01    0.681E+00
DAV:   3    -0.358135409465E+03    0.21711E+00   -0.16495E+00 27153   0.173E+01    0.287E+00
DAV:   4    -0.358133468394E+03    0.19411E-02   -0.28481E-01 27243   0.741E+00    0.211E+00
DAV:   5    -0.358145667436E+03   -0.12199E-01   -0.16393E-01 30258   0.311E+00    0.125E+00
DAV:   6    -0.358146360277E+03   -0.69284E-03   -0.52580E-02 30933   0.205E+00    0.799E-01
DAV:   7    -0.358147867850E+03   -0.15076E-02   -0.24361E-02 25173   0.182E+00    0.435E-01
DAV:   8    -0.358148336483E+03   -0.46863E-03   -0.87900E-03 28386   0.111E+00    0.350E-01
DAV:   9    -0.358148668132E+03   -0.33165E-03   -0.57502E-03 31041   0.524E-01    0.233E-01
DAV:  10    -0.358148819020E+03   -0.15089E-03   -0.19802E-03 25929   0.342E-01    0.180E-01
DAV:  11    -0.358148913317E+03   -0.94297E-04   -0.87780E-04 29547   0.164E-01    0.218E-01
DAV:  12    -0.358148906000E+03    0.73163E-05   -0.19424E-04 23859   0.138E-01    0.230E-01
DAV:  13    -0.358148906649E+03   -0.64885E-06   -0.13035E-04 25461   0.102E-01    0.213E-01
DAV:  14    -0.358148985732E+03   -0.79082E-04   -0.26948E-04 25776   0.133E-01    0.411E-01
DAV:  15    -0.358148892205E+03    0.93527E-04   -0.83050E-04 24696   0.300E-01    0.207E-01
DAV:  16    -0.358148971064E+03   -0.78860E-04   -0.45521E-04 26109   0.226E-01    0.453E-01
DAV:  17    -0.358148918091E+03    0.52974E-04   -0.19465E-04 27981   0.120E-01    0.335E-01
DAV:  18    -0.358148886269E+03    0.31822E-04   -0.12181E-05 13428   0.461E-02    0.279E-01
DAV:  19    -0.358148850467E+03    0.35801E-04   -0.43405E-05 19404   0.739E-02    0.207E-01
DAV:  20    -0.358148845073E+03    0.53943E-05   -0.91941E-06 13302   0.428E-02
   1 F= -.35814885E+03 E0= -.35813119E+03  d E =-.353075E-01

LaCu9Si4, as DFT relaxed it:
I4/mcm; a 8.041, b 8.041, c 11.488, α 90.0, β 90.0, γ 90.0
La 4a 0.500 0.500 0.250
Cu 16k 0.203 0.936 0.500
Cu 16l 0.877 0.623 0.318
Cu 4d 0.500 0.000 0.500
Si 16l 0.325 0.175 0.383
La has 24 neighbours at 3.28–3.34 Å; Si has 11 neighbours at 2.39–3.34 Å; Cu has 12 neighbours at 2.39–3.34 Å.

The relaxation of LaCu9Si4 on the coarser k-mesh, printed by the script:
step   energy/eV  volume/Å³  force/(eV/Å)  pressure/GPa  cycles
   1  -326.80973    375.096        0.0611         -1.57      14
   2  -326.83607    371.009        0.0055         0.166      16
   3  -326.83573    371.396        0.0005        -0.175      27

VASP's OSZICAR for LaCu9Si4, on the final 5×5×6 k-mesh:
       N       E                     dE             d eps       ncg     rms          rms(c)
DAV:   1    -0.328384867847E+03   -0.32838E+03   -0.14133E+01 28664   0.310E+01    0.154E+01
DAV:   2    -0.327231417967E+03    0.11534E+01   -0.15598E+01 23944   0.472E+01    0.100E+01
DAV:   3    -0.326863060311E+03    0.36836E+00   -0.42084E+00 24408   0.315E+01    0.408E+00
DAV:   4    -0.326831513047E+03    0.31547E-01   -0.61097E-01 25192   0.106E+01    0.249E+00
DAV:   5    -0.326855642189E+03   -0.24129E-01   -0.27376E-01 27464   0.436E+00    0.218E+00
DAV:   6    -0.326849500488E+03    0.61417E-02   -0.14099E-01 22256   0.565E+00    0.103E+00
DAV:   7    -0.326851958632E+03   -0.24581E-02   -0.39930E-02 29856   0.165E+00    0.700E-01
DAV:   8    -0.326852070337E+03   -0.11170E-03   -0.14096E-02 24752   0.163E+00    0.352E-01
DAV:   9    -0.326851947244E+03    0.12309E-03   -0.52378E-03 26264   0.792E-01    0.207E-01
DAV:  10    -0.326851993085E+03   -0.45841E-04   -0.11815E-03 28568   0.301E-01    0.115E-01
DAV:  11    -0.326852001151E+03   -0.80665E-05   -0.25179E-04 28112   0.160E-01    0.663E-02
DAV:  12    -0.326852005073E+03   -0.39213E-05   -0.92172E-05 23400   0.105E-01    0.197E-02
DAV:  13    -0.326852004808E+03    0.26512E-06   -0.16954E-05 12904   0.635E-02
   1 F= -.32685200E+03 E0= -.32683644E+03  d E =-.311228E-01

LaSb2, as DFT relaxed it:
Cmce; a 6.363, b 6.221, c 18.683, α 90.0, β 90.0, γ 90.0
La 8f 0.500 0.863 0.890
Sb 8f 0.500 0.869 0.562
Sb 8e 0.750 0.127 0.750
La has 14 neighbours at 3.20–4.45 Å; Sb has 6 or 8 neighbours at 2.82–3.52 Å.

The relaxation of LaSb2 on the coarser k-mesh, printed by the script:
step   energy/eV  volume/Å³  force/(eV/Å)  pressure/GPa  cycles
   1  -331.88937    373.579        0.1417         -0.73      20
   2   -331.8916    366.154         0.144         0.418      24
   3  -331.92169    369.597        0.1007         0.005      18
   4  -331.92395    369.729        0.0081        -0.025      39

VASP's OSZICAR for LaSb2, on the final 8×8×2 k-mesh:
       N       E                     dE             d eps       ncg     rms          rms(c)
DAV:   1    -0.334022080706E+03   -0.33402E+03   -0.38061E+01 13972   0.680E+01    0.276E+01
DAV:   2    -0.331748471624E+03    0.22736E+01   -0.10384E+01 14936   0.534E+01    0.114E+01
DAV:   3    -0.332016473522E+03   -0.26800E+00   -0.10654E+01 16296   0.218E+01    0.966E+00
DAV:   4    -0.332041545500E+03   -0.25072E-01   -0.19215E+00 16472   0.189E+01    0.132E+00
DAV:   5    -0.332106607527E+03   -0.65062E-01   -0.37261E-01 16616   0.761E+00    0.286E+00
DAV:   6    -0.332079923274E+03    0.26684E-01   -0.11061E-01 16632   0.365E+00    0.209E+00
DAV:   7    -0.332071219363E+03    0.87039E-02   -0.13437E-01 16312   0.395E+00    0.123E-01
DAV:   8    -0.332074838029E+03   -0.36187E-02   -0.34461E-02 16632   0.157E+00    0.563E-01
DAV:   9    -0.332076206504E+03   -0.13685E-02   -0.12244E-02 16632   0.774E-01    0.543E-01
DAV:  10    -0.332077515708E+03   -0.13092E-02   -0.68216E-03 16632   0.521E-01    0.763E-01
DAV:  11    -0.332078369913E+03   -0.85420E-03   -0.36004E-03 15888   0.473E-01    0.175E+00
DAV:  12    -0.332079879704E+03   -0.15098E-02   -0.29763E-03 13848   0.309E-01    0.252E+00
DAV:  13    -0.332078496480E+03    0.13832E-02   -0.10086E-03 12544   0.374E-01    0.203E+00
DAV:  14    -0.332076049921E+03    0.24466E-02   -0.34276E-03 13520   0.460E-01    0.105E+00
DAV:  15    -0.332075434766E+03    0.61515E-03   -0.23704E-03 14824   0.343E-01    0.612E-01
DAV:  16    -0.332075339460E+03    0.95306E-04   -0.70583E-04 12832   0.158E-01    0.431E-01
DAV:  17    -0.332075249997E+03    0.89463E-04   -0.70645E-04 12624   0.191E-01    0.285E-01
DAV:  18    -0.332075232450E+03    0.17547E-04   -0.36400E-04 12672   0.124E-01    0.151E-01
DAV:  19    -0.332075243594E+03   -0.11144E-04   -0.15268E-04  9288   0.117E-01    0.479E-02
DAV:  20    -0.332075246234E+03   -0.26399E-05   -0.94621E-05  8736   0.843E-02    0.861E-03
DAV:  21    -0.332075250296E+03   -0.40619E-05   -0.44637E-05  8400   0.804E-02    0.687E-03
DAV:  22    -0.332075252439E+03   -0.21430E-05   -0.23200E-05  7704   0.599E-02
   1 F= -.33207525E+03 E0= -.33206853E+03  d E =-.134351E-01

LaGaSb2, as DFT relaxed it:
C2221; a 4.354, b 23.111, c 4.374, α 90.0, β 90.0, γ 90.0
La 4b 0.500 0.636 0.250
Ga 4a 0.153 0.000 0.000
Sb 4b 0.500 0.913 0.250
Sb 4b 0.000 0.750 0.250
La has 14 neighbours at 3.29–4.37 Å; Ga has 6 neighbours at 2.56–3.40 Å; Sb has 6 or 8 neighbours at 2.75–3.42 Å.

The relaxation of LaGaSb2 on the coarser k-mesh, printed by the script:
step   energy/eV  volume/Å³  force/(eV/Å)  pressure/GPa  cycles
   1  -188.43172    225.151        0.1366        -1.495      53
   2  -188.45471    220.678        0.1513        -0.263      24
   3  -188.46745    219.832        0.0258          0.09      24
   4   -188.4676    220.054        0.0036         0.078      26

VASP's OSZICAR for LaGaSb2, on the final 8×8×3 k-mesh:
       N       E                     dE             d eps       ncg     rms          rms(c)
DAV:   1    -0.188403708239E+03   -0.18840E+03   -0.41498E+00 16792   0.259E+01    0.229E+00
DAV:   2    -0.188331993822E+03    0.71714E-01   -0.71927E-01 17216   0.132E+01    0.172E+00
DAV:   3    -0.188341459034E+03   -0.94652E-02   -0.23757E-01 17592   0.598E+00    0.172E+00
DAV:   4    -0.188349459720E+03   -0.80007E-02   -0.74528E-02 17656   0.375E+00    0.150E+00
DAV:   5    -0.188357056639E+03   -0.75969E-02   -0.87157E-02 17648   0.337E+00    0.119E+00
DAV:   6    -0.188357899193E+03   -0.84255E-03   -0.44667E-02 17680   0.286E+00    0.413E-01
DAV:   7    -0.188359919992E+03   -0.20208E-02   -0.28688E-02 17680   0.161E+00    0.498E-01
DAV:   8    -0.188361889163E+03   -0.19692E-02   -0.15465E-02 17680   0.145E+00    0.118E+00
DAV:   9    -0.188362633217E+03   -0.74405E-03   -0.10366E-02 16296   0.964E-01    0.147E+00
DAV:  10    -0.188363327478E+03   -0.69426E-03   -0.73425E-03 17480   0.881E-01    0.160E+00
DAV:  11    -0.188363868232E+03   -0.54075E-03   -0.53597E-03 16400   0.585E-01    0.189E+00
DAV:  12    -0.188364229635E+03   -0.36140E-03   -0.38399E-03 14136   0.625E-01    0.209E+00
DAV:  13    -0.188364546584E+03   -0.31695E-03   -0.29543E-03 13584   0.435E-01    0.229E+00
DAV:  14    -0.188364774407E+03   -0.22782E-03   -0.21046E-03 13016   0.460E-01    0.240E+00
DAV:  15    -0.188364900478E+03   -0.12607E-03   -0.14258E-03 12712   0.313E-01    0.262E+00
DAV:  16    -0.188365087936E+03   -0.18746E-03   -0.11796E-03 12136   0.326E-01    0.265E+00
DAV:  17    -0.188365308224E+03   -0.22029E-03   -0.11144E-03 11648   0.267E-01    0.266E+00
DAV:  18    -0.188365479395E+03   -0.17117E-03   -0.91738E-04 11464   0.279E-01    0.266E+00
DAV:  19    -0.188365736808E+03   -0.25741E-03   -0.10664E-03 12296   0.236E-01    0.260E+00
DAV:  20    -0.188365948564E+03   -0.21176E-03   -0.95287E-04 12624   0.286E-01    0.247E+00
DAV:  21    -0.188366147905E+03   -0.19934E-03   -0.11061E-03 12328   0.244E-01    0.228E+00
DAV:  22    -0.188366175706E+03   -0.27802E-04   -0.13647E-03 13144   0.290E-01    0.155E+00
DAV:  23    -0.188365931963E+03    0.24374E-03   -0.11704E-03 13296   0.292E-01    0.911E-01
DAV:  24    -0.188365824818E+03    0.10715E-03   -0.77152E-04 11144   0.259E-01    0.702E-01
DAV:  25    -0.188365793197E+03    0.31622E-04   -0.52405E-04 10984   0.206E-01    0.684E-01
DAV:  26    -0.188365830613E+03   -0.37416E-04   -0.39692E-04 12928   0.205E-01    0.776E-01
DAV:  27    -0.188365679957E+03    0.15066E-03   -0.24251E-04 12608   0.162E-01    0.530E-01
DAV:  28    -0.188365497233E+03    0.18272E-03   -0.13033E-04 10960   0.139E-01    0.204E-01
DAV:  29    -0.188365453773E+03    0.43460E-04   -0.73606E-05 10936   0.983E-02    0.138E-01
DAV:  30    -0.188365453836E+03   -0.62959E-07   -0.52965E-05 10856   0.923E-02    0.152E-01
DAV:  31    -0.188365448292E+03    0.55436E-05   -0.36516E-05 10120   0.762E-02    0.158E-01
DAV:  32    -0.188365434768E+03    0.13524E-04   -0.25160E-05  9952   0.692E-02    0.140E-01
DAV:  33    -0.188365427113E+03    0.76551E-05   -0.17245E-05  9792   0.574E-02    0.136E-01
DAV:  34    -0.188365424821E+03    0.22921E-05   -0.12501E-05  9584   0.536E-02
   1 F= -.18836542E+03 E0= -.18836233E+03  d E =-.619504E-02

The lowest states of the two searches for La2GaCu18Si7, in the potential:
group  atoms  Å³/atom  meV/atom
Cm        28    13.54       0.0
Cm        28    13.54       0.0
P1        56    13.56      15.5
P1        56    13.56      15.7
P1        56    13.57      20.5
P1        56    13.57      21.7
P1        56    13.58      22.0
P1        56    13.58      22.6
P1        56    13.57      24.5
P1        28    13.58      24.8
P1        56    13.59      26.1
P1        28    13.58      27.9

The lowest of them:
Cm; a 11.438, b 11.424, c 8.129, α 90.0, β 134.5, γ 90.0
La 4b 0.215 0.751 0.501
Ga 2a 0.158 0.500 0.243
Si 2a 0.924 0.500 0.769
Si 2a 0.506 0.500 0.234
Si 2a 0.270 0.500 0.758
Si 4b 0.097 0.825 0.765
Si 4b 0.831 0.676 0.234
Cu 2a 0.773 0.500 0.367
Cu 4b 0.898 0.875 0.364
Cu 2a 0.214 0.500 0.996
Cu 4b 0.830 0.820 0.998
Cu 4b 0.892 0.382 0.997
Cu 4b 0.034 0.884 0.003
Cu 4b 0.097 0.318 0.997
Cu 2a 0.656 0.500 0.635
Cu 4b 0.031 0.375 0.635
Cu 2a 0.013 0.500 0.364
Cu 2a 0.716 0.500 0.002
Cu 2a 0.417 0.500 0.644
La has 24 neighbours at 3.28–3.40 Å; Ga has 11 neighbours at 2.42–3.34 Å; Si has 11 or 12 neighbours at 2.39–3.37 Å; Cu has 12 neighbours at 2.39–3.40 Å.

The lowest states of the two searches for La2Cu17Si9, in the potential:
group  atoms  Å³/atom  meV/atom
Cm        56    13.49       0.0
P1        56    13.51       3.8
Fmmm      28    13.52       6.6
Fmmm      28    13.52       6.6
P1        56    13.52       8.8
P1        56    13.51       8.8
Cm        56    13.52       9.2
Cm        28    13.53      14.9
P1        28    13.54      22.4
P1        56    13.55      22.9
P1        56    13.55      26.5
P1        56    13.55      26.5

The lowest of them:
Cm; a 11.400, b 11.631, c 11.400, α 90.0, β 90.0, γ 90.0
La 4b 0.751 0.249 0.249
La 4b 0.748 0.250 0.750
Si 4b 0.499 0.382 0.824
Si 4b 0.830 0.877 0.493
Si 4b 0.178 0.876 0.508
Si 4b 0.494 0.623 0.168
Si 2a 0.678 0.000 0.618
Si 2a 0.120 0.000 0.322
Si 4b 0.501 0.882 0.323
Si 4b 0.491 0.877 0.676
Si 4b 0.324 0.883 0.999
Si 4b 0.674 0.882 0.999
Cu 2a 0.000 0.000 0.000
Cu 2a 0.316 0.000 0.383
Cu 2a 0.885 0.000 0.317
Cu 2a 0.116 0.000 0.680
Cu 2a 0.877 0.000 0.674
Cu 2a 0.683 0.000 0.383
Cu 2a 0.319 0.000 0.615
Cu 4b 0.498 0.320 0.623
Cu 4b 0.507 0.320 0.372
Cu 4b 0.625 0.822 0.501
Cu 4b 0.380 0.820 0.496
Cu 2a 0.003 0.000 0.497
Cu 2a 0.502 0.000 0.501
Cu 2a 0.820 0.000 0.883
Cu 2a 0.177 0.000 0.123
Cu 2a 0.382 0.000 0.818
Cu 2a 0.617 0.000 0.180
Cu 2a 0.616 0.000 0.814
Cu 2a 0.384 0.000 0.179
Cu 2a 0.180 0.000 0.883
Cu 2a 0.819 0.000 0.116
Cu 4b 0.500 0.820 0.120
Cu 4b 0.500 0.819 0.877
Cu 4b 0.624 0.319 0.000
Cu 4b 0.374 0.317 0.996
Cu 2a 0.500 0.000 0.997
La has 24 neighbours at 3.22–3.42 Å; Si has 8 to 11 neighbours at 2.34–3.42 Å; Cu has 11 or 12 neighbours at 2.34–3.39 Å.

The lowest states of the two searches for LaCu8Si5, in the potential:
group  atoms  Å³/atom  meV/atom
Ima2      28    13.59       0.0
P1        28    13.66      15.5
P1        28    13.63      18.7
P1        28    13.68      21.9
P1        28    13.63      23.5
P1        28    13.68      23.6
P1        28    14.09      27.5
Cm        14    14.14      27.6
C2/m      28    14.09      29.6
Cm        28    14.06      34.0
Cm        14    14.14      34.1
P1        28    14.12      34.1

The lowest of them:
Ima2; a 11.678, b 8.128, c 8.019, α 90.0, β 90.0, γ 90.0
La 4a 0.000 0.500 0.767
Si 8c 0.872 0.164 0.944
Si 4b 0.750 0.055 0.468
Si 8c 0.625 0.685 0.095
Cu 8c 0.931 0.623 0.384
Cu 4b 0.750 0.301 0.714
Cu 4b 0.750 0.936 0.060
Cu 8c 0.927 0.377 0.138
Cu 4b 0.750 0.702 0.832
Cu 4b 0.750 0.500 0.259
La has 24 neighbours at 3.25–3.42 Å; Si has 8 or 10 neighbours at 2.35–3.42 Å; Cu has 11 or 12 neighbours at 2.35–3.40 Å.

The lowest states of the two searches for LaCu9Si3Sb, in the potential:
group  atoms  Å³/atom  meV/atom
C2/m      28    14.18       0.0
Fmm2      28    14.20       2.1
C2        28    14.21       6.1
C2        28    14.21       6.1
P1        28    14.25      26.4
P1        28    14.24      28.1
P1        28    14.24      28.1
P1        28    14.25      28.2
P1        28    14.27      28.7
P1        28    14.27      28.7
P1        28    14.25      33.5
P1        28    14.27      34.9

The lowest of them:
C2/m; a 11.602, b 11.503, c 8.270, α 90.0, β 134.0, γ 90.0
La 4g 0.000 0.753 0.000
Si 8j 0.888 0.175 0.269
Si 4i 0.702 0.500 0.253
Cu 8j 0.328 0.381 0.517
Cu 4i 0.444 0.500 0.138
Cu 8j 0.193 0.370 0.869
Cu 8j 0.880 0.318 0.491
Cu 4i 0.775 0.500 0.846
Cu 2c 0.000 0.000 0.500
Cu 2d 0.000 0.500 0.500
Sb 4i 0.052 0.500 0.245
La has 24 neighbours at 3.21–3.54 Å; Si has 11 neighbours at 2.39–3.48 Å; Cu has 12 neighbours at 2.38–3.54 Å; Sb has 11 neighbours at 2.55–3.36 Å.

The lowest states of the two searches for La8Cu7Sb16, in the potential:
group  atoms  Å³/atom  meV/atom
P1        62    25.04       0.0
P1        62    25.14       6.1
P1        62    25.12       7.4
P1        62    25.10       8.0
P1        62    25.09       8.7
P1        62    25.13       8.9
P1        62    25.33      58.2
P1        62    25.34      60.7
P1        62    25.28      61.3
P1        62    25.37      62.6
P1        62    25.29      63.7
P1        62    25.25      64.3

The lowest of them:
P1; a 6.263, b 12.535, c 19.771, α 89.9, β 89.9, γ 90.0
La 0.422 0.330 0.781
La 0.422 0.578 0.020
La 0.920 0.580 0.779
La 0.920 0.330 0.022
La 0.920 0.580 0.283
La 0.919 0.829 0.024
La 0.419 0.080 0.020
La 0.417 0.331 0.276
La 0.418 0.826 0.285
La 0.421 0.075 0.518
La 0.915 0.076 0.280
La 0.920 0.828 0.516
La 0.918 0.077 0.778
La 0.921 0.331 0.525
La 0.418 0.586 0.514
La 0.420 0.828 0.781
Cu 0.178 0.457 0.901
Cu 0.919 0.830 0.217
Cu 0.651 0.212 0.399
Cu 0.665 0.200 0.901
Cu 0.185 0.214 0.399
Cu 0.169 0.447 0.401
Cu 0.670 0.448 0.400
Cu 0.667 0.458 0.901
Cu 0.176 0.954 0.399
Cu 0.918 0.337 0.712
Cu 0.921 0.074 0.586
Cu 0.670 0.702 0.900
Cu 0.164 0.954 0.901
Cu 0.674 0.956 0.900
Sb 0.165 0.455 0.150
Sb 0.417 0.581 0.828
Sb 0.671 0.204 0.150
Sb 0.674 0.455 0.151
Sb 0.926 0.582 0.970
Sb 0.929 0.325 0.840
Sb 0.182 0.464 0.647
Sb 0.180 0.699 0.151
Sb 0.917 0.327 0.325
Sb 0.418 0.579 0.335
Sb 0.416 0.828 0.968
Sb 0.658 0.464 0.647
Sb 0.420 0.328 0.971
Sb 0.658 0.959 0.149
Sb 0.164 0.204 0.151
Sb 0.923 0.081 0.972
Sb 0.907 0.824 0.345
Sb 0.915 0.082 0.459
Sb 0.418 0.080 0.327
Sb 0.179 0.946 0.651
Sb 0.661 0.947 0.652
Sb 0.421 0.331 0.479
Sb 0.920 0.580 0.465
Sb 0.179 0.959 0.150
Sb 0.183 0.204 0.650
Sb 0.923 0.827 0.831
Sb 0.413 0.080 0.830
Sb 0.658 0.203 0.651
Sb 0.661 0.698 0.150
Sb 0.427 0.831 0.465
Sb 0.672 0.705 0.649
Sb 0.167 0.705 0.648
La has 15 to 18 neighbours at 3.14–4.50 Å; Cu has 8 to 10 neighbours at 2.51–3.71 Å; Sb has 6 to 9 neighbours at 2.51–3.84 Å.

The lowest states of the two searches for La6Cu5Sb12, in the potential:
group  atoms  Å³/atom  meV/atom
P1        46    25.58       0.0
P1        46    25.71       1.1
P1        46    25.60       2.3
P1        46    25.63       7.1
P1        46    25.62       7.4
P1        46    25.64       8.9
C2        23    25.10      10.8
C2        23    24.81      11.6
P1        23    25.15      12.5
P1        46    24.91      13.2
P1        23    25.18      13.7
P1        46    24.86      16.9

The lowest of them:
P1; a 10.421, b 10.627, c 12.851, α 90.4, β 107.7, γ 118.1
La 0.222 0.450 0.436
La 0.265 0.181 0.187
La 0.728 0.572 0.063
La 0.194 0.720 0.186
La 0.635 0.094 0.041
La 0.696 0.847 0.307
La 0.226 0.448 0.935
La 0.277 0.187 0.697
La 0.730 0.575 0.566
La 0.195 0.730 0.687
La 0.641 0.097 0.547
La 0.690 0.847 0.805
Cu 0.606 0.295 0.186
Cu 0.983 0.644 0.392
Cu 0.853 0.934 0.087
Cu 0.788 0.209 0.332
Cu 0.131 0.082 0.416
Cu 0.313 0.005 0.369
Cu 0.613 0.301 0.691
Cu 0.610 0.296 0.382
Cu 0.617 0.308 0.886
Cu 0.305 0.995 0.868
Sb 0.957 0.159 0.987
Sb 0.914 0.430 0.231
Sb 0.298 0.788 0.467
Sb 0.962 0.152 0.247
Sb 0.562 0.759 0.021
Sb 0.498 0.035 0.256
Sb 0.917 0.423 0.501
Sb 0.628 0.519 0.289
Sb 0.005 0.855 0.262
Sb 0.421 0.264 0.488
Sb 0.334 0.509 0.214
Sb 0.959 0.144 0.504
Sb 0.913 0.423 0.737
Sb 0.013 0.857 0.006
Sb 0.286 0.779 0.963
Sb 0.960 0.144 0.748
Sb 0.577 0.773 0.524
Sb 0.001 0.863 0.515
Sb 0.516 0.050 0.766
Sb 0.915 0.418 0.987
Sb 0.626 0.525 0.788
Sb 0.005 0.875 0.766
Sb 0.409 0.249 0.983
Sb 0.332 0.512 0.712
La has 13 to 17 neighbours at 3.00–4.54 Å; Cu has 7 to 11 neighbours at 2.49–3.84 Å; Sb has 6 to 9 neighbours at 2.53–3.64 Å.

The lowest states of the two searches for La2CuSb4, in the potential:
group  atoms  Å³/atom  meV/atom
C2/m      14    26.32       0.0
C2/m      14    26.32       0.0
P-1       28    26.51       0.9
C2/m      14    26.68       1.1
C2/m      14    26.68       1.1
P1        28    26.52       5.1
P1        28    26.70       5.4
Pm        14    26.36       9.7
Pm        14    26.36       9.7
Cm        14    26.71       9.7
C2/c      14    27.00      14.7
P-4m2      7    27.00      16.3

The lowest of them:
C2/m; a 37.866, b 4.401, c 4.425, α 90.0, β 91.7, γ 90.0
La 4i 0.316 0.500 0.267
La 4i 0.050 0.500 0.215
Cu 4i 0.250 0.500 0.750
Sb 4i 0.383 0.000 0.278
Sb 4i 0.211 0.500 0.240
Sb 4i 0.029 0.000 0.705
Sb 4i 0.383 0.500 0.785
La has 15 or 16 neighbours at 3.20–4.42 Å; Cu has 8 neighbours at 2.65–3.33 Å; Sb has 7 or 8 neighbours at 2.65–3.75 Å.

The lowest states of the two searches for La4GaCu3Sb8, in the potential:
group  atoms  Å³/atom  meV/atom
P1        16    25.10       0.0
C2        32    25.10       0.2
P1        48    25.08       1.2
I-42m     16    24.72       3.3
I-42m     16    24.72       3.3
Pc        32    25.05       3.3
Pban      32    24.73       3.4
P-42m     16    24.73       3.5
P-42m     16    24.73       3.5
Cmm2      32    24.71       5.2
Pmm2      16    24.75       5.5
Cm        32    24.73       5.6

The lowest of them:
P1; a 4.318, b 4.354, c 21.413, α 87.2, β 87.2, γ 88.9
La 0.993 0.472 0.122
La 0.551 0.030 0.879
La 0.108 0.589 0.640
La 0.430 0.916 0.361
Ga 0.111 0.937 0.505
Cu 0.022 0.001 0.000
Cu 0.522 0.501 0.001
Cu 0.413 0.446 0.488
Sb 0.079 0.060 0.759
Sb 0.577 0.559 0.759
Sb 0.039 0.518 0.929
Sb 0.505 0.984 0.072
Sb 0.963 0.944 0.242
Sb 0.465 0.445 0.242
Sb 0.921 0.399 0.416
Sb 0.618 0.109 0.585
La has 14 to 16 neighbours at 3.20–4.35 Å; Ga has 7 neighbours at 2.52–3.32 Å; Cu has 8 or 10 neighbours at 2.52–3.65 Å; Sb has 6 to 8 neighbours at 2.63–3.37 Å.
